# Powder patterns and thermal motion: LiCrGaCuCl6, polymorph S5

DFT here is VASP in r²SCAN+rVV10.

The nominal charges in LiCrGaCuCl6 are Li +1, Cr +3, Ga +1, Cu +1 and Cl -1.

Conventional cell of polymorph S5 at 300 K, from DFT's static cell and the learned potential's expansion by zero-point and thermal motion together
| Space group | a (Å) | b | c | α (°) | β | γ |
| --- | --- | --- | --- | --- | --- | --- |
| P1 | 6.288 | 6.323 | 13.138 | 91.5 | 91.3 | 118.3 |

Its highest X-ray peaks from 2θ = 3.1° to 70°, simulated for a wavelength of 1.5406 Å and lines 0.12° wide, each given by the reflection that adds the most at its top, and how far the learned potential's own cell would shift that
| h k l | d (Å) | 2θ (°) | Peak's height (highest = 100) | Shift in 2θ (°) |
| --- | --- | --- | --- | --- |
| 0 0 1 | 13.124 | 6.73 | 100 | −0.03 |
| 0 1 1 | 5.047 | 17.56 | 46 | −0.04 |
| 1 −1 1 | 5.007 | 17.70 | 36 | −0.14 |
| 0 0 3 | 4.375 | 20.28 | 50 | −0.08 |
| 0 0 4 | 3.281 | 27.16 | 50 | −0.11 |
| 2 −1 2 | 2.811 | 31.81 | 38 | −0.30 |

Mean square displacements in S5 at 300 K, in the learned potential (Å²)
| Li | Cl | Cr | Cu | Ga |
| --- | --- | --- | --- | --- |
| 0.0359 | 0.0233 | 0.0157 | 0.0444 | 0.0173 |

Limits and warnings
Texture, absorption, anomalous scattering and diffuse scattering are left out.
The neutron pattern is the nuclei's alone, with no magnetic lines.
In S5 41% of the rms force at 300 K isn't harmonic, so its values at that temperature and above are rough.
No separate long-range electric term is added to the phonons, so the splitting of longitudinal from transverse optical modes is missing at Γ and rough near it.
